# A search for the first reaction for S1: SrVPo3

Its self-consistent runs, the preliminary ones and those for corrections included. Energies and band edges depend on the program, functional, cutoff and k-points. VASP's pressures are less well converged than its energies
| Program | Functional | Cutoff (eV) | Cell | Å³/atom | k-points | Energy (eV) | Pressure (GPa) | Largest force (eV/Å) |
| --- | --- | --- | --- | --- | --- | --- | --- | --- |
| VASP | r2scan+rvv10 (spin) | 500 | Sr1Po1 | 40.395 | 8 | −81.87916 |  | 0.0000 |
| VASP | r2scan+rvv10 | 600 | Sr1Po1 | 39.592 | 8 | −81.88693 | 0.033 | 0.0000 |
| VASP | r2scan+rvv10 | 600 | Sr1Po1 | 39.592 | 16 | −81.90217 | −0.034 | 0.0000 |
| VASP | r2scan+rvv10 (spin) | 500 | V4Po8 | 28.628 | 4 | −536.86711 |  | 0.2379 |
| VASP | r2scan+rvv10 (spin) | 600 | V4Po8 | 28.554 | 4 | −536.98941 | 0.060 | 0.0219 |
| VASP | r2scan+rvv10 (spin) | 600 | V4Po8 | 28.554 | 15 | −536.99024 | 0.012 | 0.0282 |
| VASP | r2scan+rvv10 | 500 | V4Po8 | 28.554 | 6 | −530.36504 |  | 1.0156 |
| VASP | r2scan+rvv10 (spin) | 500 | V4Po8 | 28.554 | 6 | −536.88102 |  | 0.0296 |
| VASP | r2scan+rvv10 (spin) | 500 | V4Po8 | 28.554 | 14 | −536.61860 |  | 0.0142 |
| VASP | r2scan+rvv10 (spin) | 500 | V8Po16 | 28.554 | 9 | −1073.54054 |  | 0.1148 |
| VASP | r2scan+rvv10 (spin) | 600 | V4Po8 | 28.554 | 8 | −536.98923 | 0.012 | 0.0292 |
| VASP | r2scan+rvv10 (spin) | 500 | Sr2Po4 | 38.914 | 6 | −281.09069 |  | 0.0006 |
| VASP | r2scan+rvv10 | 600 | Sr2Po4 | 37.477 | 6 | −281.14522 | −0.000 | 0.0011 |
| VASP | r2scan+rvv10 | 600 | Sr2Po4 | 37.477 | 18 | −281.13115 | 0.014 | 0.0088 |
| VASP | r2scan+rvv10 (spin) | 500 | V3Po4 | 28.511 | 9 | −283.19973 |  | 0.9587 |
| VASP | r2scan+rvv10 (spin) | 600 | V3Po4 | 26.646 | 18 | −284.64786 | −0.030 | 0.0157 |
| VASP | r2scan+rvv10 (spin) | 600 | V3Po4 | 26.617 | 18 | −284.64780 | 0.006 | 0.0231 |
| VASP | r2scan+rvv10 | 500 | V3Po4 | 26.617 | 40 | −281.24359 |  | 0.8773 |
| VASP | r2scan+rvv10 (spin) | 500 | V3Po4 | 26.617 | 40 | −284.56317 |  | 0.0350 |
| VASP | r2scan+rvv10 (spin) | 500 | V3Po4 | 26.617 | 40 | −284.45418 |  | 0.1700 |
| VASP | r2scan+rvv10 (spin) | 500 | V3Po4 | 26.617 | 40 | −284.36037 |  | 0.3072 |
| VASP | r2scan+rvv10 (spin) | 500 | V6Po8 | 26.617 | 38 | −568.94506 |  | 0.1247 |
| VASP | r2scan+rvv10 (spin) | 500 | V3Po4 | 26.617 | 43 | −284.56365 |  | 0.0308 |
| VASP | r2scan+rvv10 (spin) | 500 | V6Po8 | 26.617 | 31 | −568.95867 |  | 0.1544 |
| VASP | r2scan+rvv10 (spin) | 500 | V3Po4 | 26.617 | 61 | −284.56230 |  | 0.0282 |
| VASP | r2scan+rvv10 (spin) | 500 | V6Po8 | 26.617 | 38 | −568.94620 |  | 0.1420 |
| VASP | r2scan+rvv10 (spin) | 500 | V3Po4 | 26.617 | 43 | −284.56114 |  | 0.0392 |
| VASP | r2scan+rvv10 (spin) | 500 | V6Po8 | 26.617 | 38 | −568.86718 |  | 0.2037 |
| VASP | r2scan+rvv10 (spin) | 600 | V3Po4 | 26.617 | 72 | −284.62856 | 0.058 | 0.0271 |
| VASP | r2scan+rvv10 (spin) | 500 | V3Po4 | 28.511 | 40 | −283.21820 |  | 0.9643 |
| VASP | r2scan+rvv10 (spin) | 500 | V3Po4 | 28.511 | 40 | −283.08979 |  | 1.0541 |
| VASP | r2scan+rvv10 (spin) | 500 | V6Po8 | 28.511 | 38 | −566.26378 |  | 1.0955 |
| VASP | r2scan+rvv10 (spin) | 500 | V3Po4 | 28.511 | 43 | −283.21058 |  | 0.9642 |
| VASP | r2scan+rvv10 (spin) | 500 | Po3 | 38.978 | 9 | −176.42415 |  | 0.1847 |
| VASP | r2scan+rvv10 | 600 | Po3 | 37.831 | 9 | −176.47221 | −0.032 | 0.0028 |
| VASP | r2scan+rvv10 | 600 | Po3 | 37.831 | 31 | −176.51426 | −0.193 | 0.0213 |
| VASP | r2scan+rvv10 (spin) | 500 | V4Po4 | 25.839 | 10 | −299.48182 |  | 0.2220 |
| VASP | r2scan+rvv10 (spin) | 600 | V4Po4 | 25.653 | 16 | −300.32328 | −0.036 | 0.0085 |
| VASP | r2scan+rvv10 (spin) | 600 | V4Po4 | 25.686 | 10 | −300.28099 | −0.003 | 0.0152 |
| VASP | r2scan+rvv10 (spin) | 600 | V4Po4 | 25.686 | 30 | −300.33574 | −0.078 | 0.0232 |
| VASP | r2scan+rvv10 | 500 | V4Po4 | 25.686 | 16 | −293.57395 |  | 0.0125 |
| VASP | r2scan+rvv10 (spin) | 500 | V4Po4 | 25.686 | 16 | −300.24510 |  | 0.0209 |
| VASP | r2scan+rvv10 (spin) | 500 | V4Po4 | 25.686 | 16 | −300.61330 |  | 0.0490 |
| VASP | r2scan+rvv10 (spin) | 500 | V4Po4 | 25.686 | 16 | −300.20946 |  | 0.0218 |
| VASP | r2scan+rvv10 (spin) | 500 | V4Po4 | 25.686 | 16 | −300.62070 |  | 0.0233 |
| VASP | r2scan+rvv10 (spin) | 500 | V8Po8 | 25.686 | 10 | −601.22456 |  | 0.0853 |
| VASP | r2scan+rvv10 (spin) | 500 | V4Po4 | 25.686 | 16 | −300.24394 |  | 0.0237 |
| VASP | r2scan+rvv10 (spin) | 500 | V8Po8 | 25.686 | 14 | −600.84614 |  | 0.3314 |
| VASP | r2scan+rvv10 (spin) | 500 | V4Po4 | 25.686 | 16 | −300.24357 |  | 0.0215 |
| VASP | r2scan+rvv10 (spin) | 500 | V8Po8 | 25.686 | 10 | −601.26138 |  | 0.1320 |
| VASP | r2scan+rvv10 (spin) | 500 | V8Po8 | 25.686 | 12 | −600.87977 |  | 0.3490 |
| VASP | r2scan+rvv10 (spin) | 500 | V4Po4 | 25.686 | 18 | −300.24545 |  | 0.0226 |
| VASP | r2scan+rvv10 (spin) | 600 | V4Po4 | 24.927 | 10 | −300.81699 | −0.015 | 0.0163 |
| VASP | r2scan+rvv10 (spin) | 600 | V4Po4 | 24.908 | 10 | −300.81683 | 0.021 | 0.0197 |
| VASP | r2scan+rvv10 (spin) | 600 | V8Po8 | 25.010 | 6 | −601.56287 | 0.000 | 0.0188 |
| VASP | r2scan+rvv10 (spin) | 600 | V4Po4 | 24.908 | 28 | −300.87982 | −0.046 | 0.0209 |
| VASP | r2scan+rvv10 (spin) | 500 | V4Po4 | 25.839 | 35 | −299.52265 |  | 0.2075 |
| VASP | r2scan+rvv10 (spin) | 500 | V4Po4 | 25.839 | 35 | −299.88333 |  | 0.2944 |
| VASP | r2scan+rvv10 (spin) | 500 | V4Po4 | 25.839 | 35 | −299.75794 |  | 0.2299 |
| VASP | r2scan+rvv10 (spin) | 500 | V4Po4 | 24.908 | 30 | −300.02662 |  | 0.0232 |
| VASP | r2scan+rvv10 (spin) | 500 | V4Po4 | 24.908 | 30 | −300.62161 |  | 0.0825 |
| VASP | r2scan+rvv10 (spin) | 500 | V4Po4 | 24.908 | 30 | −299.90205 |  | 0.0708 |
| VASP | r2scan+rvv10 (spin) | 500 | V4Po4 | 24.908 | 30 | −300.80373 |  | 0.0256 |
| VASP | r2scan+rvv10 (spin) | 500 | V8Po8 | 24.908 | 26 | −601.20390 |  | 0.1032 |
| VASP | r2scan+rvv10 (spin) | 500 | V4Po4 | 24.908 | 36 | −300.02218 |  | 0.0229 |
| VASP | r2scan+rvv10 (spin) | 500 | V8Po8 | 24.908 | 18 | −600.87418 |  | 0.6020 |
| VASP | r2scan+rvv10 (spin) | 500 | V1N1 | 8.549 | 32 | −27.64671 |  | 0.0000 |
| VASP | r2scan+rvv10 | 600 | V1N1 | 8.445 | 96 | −27.66914 | −0.159 | 0.0000 |
| VASP | r2scan+rvv10 (spin) | 500 | V1N1 | 8.445 | 192 | −27.64930 |  | 0.0000 |
| VASP | r2scan+rvv10 | 500 | V1N1 | 8.445 | 192 | −27.64930 |  | 0.0000 |
| VASP | r2scan+rvv10 (spin) | 500 | V2N2 | 8.445 | 256 | −55.29806 |  | 0.0007 |
| VASP | r2scan+rvv10 (spin) | 500 | V2N2 | 8.445 | 96 | −55.29824 |  | 0.0000 |
| VASP | r2scan+rvv10 (spin) | 500 | V2N2 | 8.445 | 228 | −55.29691 |  | 0.0009 |
| VASP | r2scan+rvv10 | 600 | V1N1 | 8.445 | 462 | −27.66888 | −0.023 | 0.0000 |
